# More states and competing phases in DFT: Na8Li7Ga7Cu8Br30

DFT here is VASP in r²SCAN+rVV10.

Ga3Cu4Br7, as DFT relaxed it:
P1; a 9.633, b 9.874, c 9.976, α 60.9, β 89.8, γ 61.0
Ga 0.593 0.553 0.318
Ga 0.278 0.160 0.945
Ga 0.706 0.824 0.072
Ga 0.365 0.454 0.702
Ga 0.937 0.561 0.554
Ga 0.103 0.841 0.318
Cu 0.047 0.373 0.456
Cu 0.658 0.024 0.160
Cu 0.164 0.676 0.193
Cu 0.562 0.817 0.279
Cu 0.333 0.953 0.867
Cu 0.192 0.514 0.475
Cu 0.817 0.177 0.735
Cu 0.383 0.202 0.709
Br 0.832 0.133 0.164
Br 0.875 0.247 0.474
Br 0.384 0.336 0.004
Br 0.452 0.397 0.324
Br 0.975 0.442 0.844
Br 0.009 0.550 0.159
Br 0.614 0.459 0.713
Br 0.604 0.652 0.008
Br 0.145 0.783 0.609
Br 0.101 0.928 0.924
Br 0.681 0.863 0.465
Br 0.697 0.996 0.777
Br 0.255 0.020 0.245
Br 0.314 0.076 0.580
Ga has 2 or 3 Br at 2.43–2.77 Å; Cu has 2 to 4 Br at 2.40–3.44 Å; Ga–Cu contacts of 2.31–2.38 Å; Cu–Cu contacts of 2.40–2.47 Å.

The relaxation of Ga3Cu4Br7 on the coarser k-mesh, printed by the script:
step   energy/eV  volume/Å³  force/(eV/Å)  pressure/GPa  cycles
   1  -346.21508    690.984        0.4135        -0.481      41
   2  -346.19824    677.248        0.4193         0.231      24
   3  -346.28606     688.46         0.043          0.03      14
   4  -346.29159    690.223        0.0235        -0.129      15

VASP's OSZICAR for Ga3Cu4Br7, on the final 3×3×3 k-mesh:
       N       E                     dE             d eps       ncg     rms          rms(c)
DAV:   1    -0.346295287040E+03   -0.34630E+03   -0.12249E-03  7576   0.435E-02    0.211E-01
DAV:   2    -0.346295278252E+03    0.87877E-05   -0.28177E-05  4264   0.298E-02    0.200E-01
DAV:   3    -0.346295196776E+03    0.81477E-04   -0.54565E-05  5328   0.975E-02    0.976E-02
DAV:   4    -0.346295120807E+03    0.75969E-04   -0.12861E-05  3768   0.457E-02    0.185E-02
DAV:   5    -0.346295109857E+03    0.10950E-04   -0.57892E-06  3632   0.468E-02    0.755E-03
DAV:   6    -0.346295113004E+03   -0.31475E-05   -0.14828E-05  3880   0.193E-02
   1 F= -.34629511E+03 E0= -.34629511E+03  d E =-.435042E-14

LiGaCuBr3, as DFT relaxed it:
P1; a 7.901, b 10.227, c 14.275, α 89.8, β 74.6, γ 89.7
Li 0.495 0.506 0.977
Li 0.478 0.008 0.001
Li 0.984 0.500 0.493
Li 0.958 0.996 0.511
Li 0.984 0.509 0.980
Li 0.972 0.007 0.012
Li 0.490 0.475 0.486
Li 0.483 0.013 0.498
Ga 0.607 0.731 0.668
Ga 0.835 0.200 0.812
Ga 0.119 0.662 0.209
Ga 0.861 0.228 0.277
Ga 0.110 0.747 0.724
Ga 0.326 0.215 0.781
Ga 0.627 0.702 0.159
Ga 0.336 0.257 0.274
Cu 0.884 0.409 0.729
Cu 0.812 0.230 0.641
Cu 0.633 0.717 0.331
Cu 0.125 0.884 0.247
Cu 0.359 0.752 0.804
Cu 0.104 0.240 0.675
Cu 0.348 0.739 0.289
Cu 0.576 0.907 0.248
Br 0.933 0.746 0.566
Br 0.528 0.251 0.922
Br 0.818 0.578 0.845
Br 0.664 0.452 0.625
Br 0.811 0.966 0.855
Br 0.643 0.042 0.633
Br 0.941 0.748 0.061
Br 0.993 0.244 0.458
Br 0.841 0.550 0.338
Br 0.175 0.456 0.121
Br 0.815 0.941 0.346
Br 0.172 0.056 0.127
Br 0.482 0.741 0.512
Br 0.996 0.252 0.943
Br 0.295 0.538 0.862
Br 0.188 0.462 0.622
Br 0.290 0.961 0.871
Br 0.179 0.025 0.622
Br 0.484 0.752 0.027
Br 0.529 0.243 0.419
Br 0.291 0.528 0.365
Br 0.660 0.465 0.121
Br 0.280 0.962 0.367
Br 0.656 0.074 0.131
Li has 5 or 6 Br at 2.55–3.02 Å (uncounted ones from 3.10); Ga has 2 to 6 Br at 2.44–3.47 Å (uncounted ones from 2.96); Cu has 2 or 3 Br at 2.35–2.74 Å; Cu–Cu contacts of 2.37–2.50 Å; Ga–Cu contacts of 2.33–2.37 Å.

The relaxation of LiGaCuBr3 on the coarser k-mesh, printed by the script:
step   energy/eV  volume/Å³  force/(eV/Å)  pressure/GPa  cycles
   1  -560.60665   1115.345        0.4362        -0.106      54
   2  -560.58191   1137.794        0.4324        -0.285      14
   3  -560.66869   1107.944        0.3132         0.153      19
   4  -560.71313   1116.152        0.1795         0.049      14
   5  -560.74079   1119.547        0.0709        -0.031      15
   6  -560.75101   1114.385        0.0958        -0.023      15
   7  -560.74091   1103.965        0.1194         0.384      22
   8  -560.75867   1111.183        0.0274         0.233      15
   9  -560.75824   1115.046        0.0599        -0.039      20
  10  -560.76013   1112.637        0.0464         0.082      20
  11  -560.76157   1113.991        0.0345         0.312      15
  12  -560.75143   1121.049        0.1113          0.05      15
  13  -560.76083   1117.386        0.0324         0.022      21
  14  -560.76178    1116.33        0.0251        -0.028       5
  15  -560.76147    1116.33        0.0238         0.002      28
  16  -560.72709     1138.8        0.0235        -0.363      13
  17  -560.75842   1111.877        0.0362         0.132      15

VASP's OSZICAR for LiGaCuBr3, on the final 3×3×2 k-mesh:
       N       E                     dE             d eps       ncg     rms          rms(c)
DAV:   1    -0.561612759851E+03   -0.56161E+03   -0.14989E+01  7410   0.194E+01    0.116E+01
DAV:   2    -0.560933191132E+03    0.67957E+00   -0.92508E+00  6525   0.320E+01    0.704E+00
DAV:   3    -0.560737527450E+03    0.19566E+00   -0.21180E+00  8085   0.108E+01    0.385E+00
DAV:   4    -0.560773861177E+03   -0.36334E-01   -0.36493E-01  8850   0.225E+00    0.509E+00
DAV:   5    -0.560779906197E+03   -0.60450E-02   -0.50155E-02  9435   0.149E+00    0.664E+00
DAV:   6    -0.560801880641E+03   -0.21974E-01   -0.12330E-01  9480   0.134E+00    0.439E+00
DAV:   7    -0.560797014837E+03    0.48658E-02   -0.79903E-02  9270   0.212E+00    0.330E+00
DAV:   8    -0.560798285972E+03   -0.12711E-02   -0.15785E-02  8895   0.483E-01    0.472E+00
DAV:   9    -0.560799494798E+03   -0.12088E-02   -0.13961E-02  9420   0.860E-01    0.400E+00
DAV:  10    -0.560795865349E+03    0.36294E-02   -0.11946E-02 10050   0.815E-01    0.185E+00
DAV:  11    -0.560795161747E+03    0.70360E-03   -0.23923E-03  8190   0.192E-01    0.140E+00
DAV:  12    -0.560794976674E+03    0.18507E-03   -0.96970E-04  8730   0.227E-01    0.118E+00
DAV:  13    -0.560795286344E+03   -0.30967E-03   -0.59197E-04  7815   0.201E-01    0.139E+00
DAV:  14    -0.560793617782E+03    0.16686E-02   -0.86076E-04  8940   0.205E-01    0.230E-01
DAV:  15    -0.560793459381E+03    0.15840E-03   -0.43338E-04  8490   0.139E-01    0.303E-01
DAV:  16    -0.560793453150E+03    0.62303E-05   -0.66586E-05  6630   0.220E-02
   1 F= -.56079345E+03 E0= -.56079345E+03  d E =-.963513E-39

Na4Li3Ga3Cu3Br13, as DFT relaxed it:
P1; a 10.715, b 10.721, c 12.457, α 69.8, β 78.6, γ 73.6
Na 0.144 0.681 0.193
Na 0.442 0.839 0.990
Na 0.252 0.014 0.232
Na 0.683 0.457 0.082
Na 0.101 0.930 0.851
Na 0.611 0.920 0.349
Na 0.420 0.073 0.626
Na 0.725 0.229 0.406
Li 0.350 0.529 0.944
Li 0.580 0.153 0.022
Li 0.114 0.164 0.468
Li 0.391 0.307 0.265
Li 0.948 0.648 0.853
Li 0.908 0.069 0.132
Ga 0.157 0.264 0.889
Ga 0.841 0.541 0.470
Ga 0.653 0.692 0.721
Ga 0.944 0.814 0.506
Ga 0.171 0.462 0.546
Ga 0.282 0.765 0.581
Cu 0.099 0.403 0.129
Cu 0.546 0.335 0.728
Cu 0.753 0.961 0.828
Cu 0.819 0.310 0.788
Cu 0.487 0.567 0.394
Cu 0.738 0.749 0.152
Br 0.950 0.315 0.072
Br 0.321 0.271 0.075
Br 0.322 0.469 0.721
Br 0.597 0.419 0.882
Br 0.555 0.670 0.524
Br 0.944 0.478 0.754
Br 0.876 0.819 0.242
Br 0.274 0.722 0.361
Br 0.169 0.960 0.052
Br 0.527 0.919 0.149
Br 0.529 0.093 0.819
Br 0.839 0.083 0.930
Br 0.758 0.300 0.610
Br 0.142 0.175 0.662
Br 0.096 0.408 0.322
Br 0.439 0.341 0.458
Br 0.410 0.563 0.123
Br 0.710 0.524 0.291
Br 0.732 0.724 0.963
Br 0.102 0.633 0.985
Br 0.949 0.885 0.709
Br 0.382 0.799 0.790
Br 0.346 0.055 0.413
Br 0.684 0.962 0.538
Br 0.648 0.189 0.207
Br 0.993 0.063 0.370
Na has 6 Br at 2.81–3.07 Å; Li has 4 to 6 Br at 2.49–3.06 Å (uncounted ones from 3.15); Ga has 3 to 6 Br at 2.75–3.44 Å (uncounted ones from 3.49); Cu has 4 Br at 2.39–2.59 Å.

The relaxation of Na4Li3Ga3Cu3Br13 on the coarser k-mesh, printed by the script:
step   energy/eV  volume/Å³  force/(eV/Å)  pressure/GPa  cycles
   1  -576.95017    1294.37        0.1657        -0.351       5
   2  -576.95301   1268.654        0.1671         0.105      14
   3  -577.01559   1280.793        0.0395         0.007      12

VASP's OSZICAR for Na4Li3Ga3Cu3Br13, on the final 3×3×2 k-mesh:
       N       E                     dE             d eps       ncg     rms          rms(c)
DAV:   1    -0.577059654165E+03   -0.57706E+03   -0.90899E+00  5460   0.103E+01    0.483E+00
DAV:   2    -0.576978305476E+03    0.81349E-01   -0.16254E+00  8172   0.815E+00    0.393E+00
DAV:   3    -0.576979914714E+03   -0.16092E-02   -0.29701E-01  8328   0.287E+00    0.461E+00
DAV:   4    -0.576983645505E+03   -0.37308E-02   -0.35486E-02  7692   0.486E-01    0.532E+00
DAV:   5    -0.576996427265E+03   -0.12782E-01   -0.16489E-01  9120   0.206E+00    0.351E+00
DAV:   6    -0.576993680902E+03    0.27464E-02   -0.56126E-02  8436   0.105E+00    0.304E+00
DAV:   7    -0.576994164723E+03   -0.48382E-03   -0.11320E-02  9444   0.201E-01    0.375E+00
DAV:   8    -0.576990264329E+03    0.39004E-02   -0.51537E-03  8292   0.545E-01    0.430E+00
DAV:   9    -0.576994153012E+03   -0.38887E-02   -0.11930E-02  9312   0.193E-01    0.386E+00
DAV:  10    -0.576996246651E+03   -0.20936E-02   -0.78065E-03  9108   0.101E-01    0.388E+00
DAV:  11    -0.576997010123E+03   -0.76347E-03   -0.14288E-03  8172   0.566E-02    0.374E+00
DAV:  12    -0.576998503378E+03   -0.14933E-02   -0.75796E-03  9072   0.255E-01    0.310E+00
DAV:  13    -0.576997846330E+03    0.65705E-03   -0.96052E-04  7332   0.923E-02    0.250E+00
DAV:  14    -0.576997885789E+03   -0.39460E-04   -0.15734E-04  6732   0.455E-02    0.287E+00
DAV:  15    -0.576997447740E+03    0.43805E-03   -0.71689E-03  8796   0.275E-01    0.323E+00
DAV:  16    -0.576998297747E+03   -0.85001E-03   -0.11041E-03  8484   0.747E-02    0.396E+00
DAV:  17    -0.577001808066E+03   -0.35103E-02   -0.29195E-03  8328   0.190E-01    0.556E+00
DAV:  18    -0.577005081861E+03   -0.32738E-02   -0.91651E-03  8820   0.200E-01    0.876E+00
DAV:  19    -0.576998864495E+03    0.62174E-02   -0.39213E-03  8544   0.296E-01    0.719E+00
DAV:  20    -0.576997024321E+03    0.18402E-02   -0.23839E-03  8472   0.230E-01    0.698E+00
DAV:  21    -0.576992428257E+03    0.45961E-02   -0.14565E-02  9168   0.221E-01    0.196E+00
DAV:  22    -0.576992816303E+03   -0.38805E-03   -0.30225E-03  8604   0.200E-01    0.355E-01
DAV:  23    -0.576992475596E+03    0.34071E-03   -0.45352E-04  6852   0.693E-02    0.160E-01
DAV:  24    -0.576992526878E+03   -0.51281E-04   -0.10425E-04  6048   0.448E-02    0.270E-01
DAV:  25    -0.576992313262E+03    0.21362E-03   -0.12464E-04  5508   0.687E-02    0.170E-01
DAV:  26    -0.576992263920E+03    0.49342E-04   -0.19111E-04  6456   0.699E-02    0.178E-01
DAV:  27    -0.576992251158E+03    0.12762E-04   -0.40733E-05  4032   0.244E-02
   1 F= -.57699225E+03 E0= -.57699225E+03  d E =-.384145E-42

GaCuBr2, as DFT relaxed it:
P-1; a 3.767, b 6.328, c 8.832, α 86.9, β 77.8, γ 72.8
Ga 2i 0.295 0.209 0.701
Cu 2i 0.458 0.159 0.425
Br 2i 0.311 0.775 0.102
Br 2i 0.076 0.654 0.695
Ga has 3 Br at 2.54–2.69 Å; Cu has 2 Br at 2.43 Å; Ga–Cu contacts of 2.40 Å; Cu–Cu contacts of 2.33 Å.

The relaxation of GaCuBr2 on the coarser k-mesh, printed by the script:
step  energy/eV  volume/Å³  force/(eV/Å)  pressure/GPa  cycles
   1  -99.45341     195.41         0.291        -0.177      22
   2   -99.4517     199.34         0.302         -0.56      11
   3  -99.47043    196.352        0.0245         0.083      14
   4  -99.47092    196.529        0.0033         0.034      17

VASP's OSZICAR for GaCuBr2, on the final 7×4×3 k-mesh:
       N       E                     dE             d eps       ncg     rms          rms(c)
DAV:   1    -0.997445198279E+02   -0.99745E+02   -0.33762E+00  6716   0.217E+01    0.631E+00
DAV:   2    -0.995680468154E+02    0.17647E+00   -0.31377E+00  5832   0.348E+01    0.413E+00
DAV:   3    -0.994615500747E+02    0.10650E+00   -0.63125E-01  6576   0.119E+01    0.166E+00
DAV:   4    -0.994716618003E+02   -0.10112E-01   -0.94595E-02  7608   0.145E+00    0.256E+00
DAV:   5    -0.994671411725E+02    0.45206E-02   -0.11340E-02  6376   0.595E-01    0.453E+00
DAV:   6    -0.994733264656E+02   -0.61853E-02   -0.15766E-02  8408   0.459E-01    0.250E+00
DAV:   7    -0.994736356561E+02   -0.30919E-03   -0.19219E-03  7220   0.187E-01    0.226E+00
DAV:   8    -0.994736862555E+02   -0.50599E-04   -0.42850E-04  8332   0.605E-02    0.241E+00
DAV:   9    -0.994736051536E+02    0.81102E-04   -0.63971E-05  6376   0.483E-02    0.269E+00
DAV:  10    -0.994729815848E+02    0.62357E-03   -0.19346E-03  8876   0.165E-01    0.959E-01
DAV:  11    -0.994729874294E+02   -0.58446E-05   -0.49251E-05  5428   0.467E-02    0.101E+00
DAV:  12    -0.994724280344E+02    0.55940E-03   -0.59044E-05  8296   0.424E-02    0.241E-01
DAV:  13    -0.994720967525E+02    0.33128E-03   -0.36188E-05  7172   0.350E-02    0.282E-01
DAV:  14    -0.994721194096E+02   -0.22657E-04   -0.35788E-06  4640   0.134E-02    0.218E-01
DAV:  15    -0.994722180125E+02   -0.98603E-04   -0.38711E-06  4916   0.100E-02    0.248E-02
DAV:  16    -0.994722021221E+02    0.15890E-04   -0.88793E-07  3640   0.703E-03    0.517E-02
DAV:  17    -0.994722093101E+02   -0.71881E-05   -0.34906E-07  3692   0.440E-03    0.389E-02
DAV:  18    -0.994722185160E+02   -0.92059E-05   -0.24731E-07  3740   0.341E-03    0.225E-02
DAV:  19    -0.994722263378E+02   -0.78218E-05   -0.22162E-07  3692   0.298E-03    0.809E-03
DAV:  20    -0.994722280572E+02   -0.17194E-05   -0.18565E-07  3692   0.271E-03
   1 F= -.99472228E+02 E0= -.99472228E+02  d E =-.244505E-13

CuBr, as DFT relaxed it:
F-43m; a 5.619, b 5.619, c 5.619, α 90.0, β 90.0, γ 90.0
Cu 4c 0.250 0.250 0.250
Br 4a 0.000 0.000 0.000
Cu has 4 Br at 2.43 Å.

The relaxation of CuBr on the coarser k-mesh, printed by the script:
step  energy/eV  volume/Å³  force/(eV/Å)  pressure/GPa  cycles
   1  -24.21786     45.016             0        -0.831       8
   2  -24.21923     44.122             0         0.186      11
   3  -24.21941     44.352             0         -0.08      12

VASP's OSZICAR for CuBr, on the final 7×7×7 k-mesh:
       N       E                     dE             d eps       ncg     rms          rms(c)
DAV:   1    -0.243062870840E+02   -0.24306E+02   -0.97972E-01  1376   0.703E+00    0.316E+00
DAV:   2    -0.242515589854E+02    0.54728E-01   -0.11504E+00  1760   0.106E+01    0.178E+00
DAV:   3    -0.242238955549E+02    0.27663E-01   -0.19943E-01  1664   0.385E+00    0.196E-01
DAV:   4    -0.242239506082E+02   -0.55053E-04   -0.36084E-03  1632   0.419E-01    0.136E-01
DAV:   5    -0.242240586434E+02   -0.10804E-03   -0.16281E-04  1712   0.946E-02    0.448E-02
DAV:   6    -0.242240752971E+02   -0.16654E-04   -0.78681E-05  1616   0.731E-02    0.422E-03
DAV:   7    -0.242240756427E+02   -0.34560E-06   -0.13890E-06  1632   0.645E-03
   1 F= -.24224076E+02 E0= -.24224076E+02  d E =-.643109E-11
